# Phonons of CF4 in DFT: Na4MnSiPt2Pb4CSeF36

Calculated with VASP (r²SCAN+rVV10) and phonopy.

## The displacements

| Run | Atom | Displacement (Å) | Energy above the undisplaced cell (meV) | Restoring force over displacement (eV/Å²) | Electronic steps |
| --- | --- | --- | --- | --- | --- |
| 1 | C 1 | −0.0149 −0.0038 −0.0128 | 12.08 | 53.896 | 8 |
| 2 | C 1 | −0.0149 −0.0037 0.0128 | 11.94 | 52.752 | 8 |
| 3 | C 1 | 0.0074 0.0186 −0.0000 | 11.96 | 52.537 | 8 |
| 4 | F 19 | −0.0149 −0.0038 −0.0128 | 7.47 | 29.385 | 8 |
| 5 | F 19 | −0.0149 −0.0037 0.0128 | 4.94 | 17.150 | 8 |
| 6 | F 19 | 0.0074 0.0186 −0.0000 | 7.45 | 31.199 | 8 |
| 7 | F 28 | −0.0149 −0.0038 −0.0128 | 5.49 | 21.212 | 8 |
| 8 | F 28 | −0.0149 −0.0037 0.0128 | 3.59 | 11.460 | 8 |
| 9 | F 28 | 0.0074 0.0186 −0.0000 | 3.42 | 10.057 | 8 |
| 10 | F 55 | −0.0149 −0.0038 −0.0128 | 3.36 | 9.643 | 8 |
| 11 | F 55 | −0.0149 −0.0037 0.0128 | 6.94 | 26.509 | 8 |
| 12 | F 55 | 0.0074 0.0186 −0.0000 | 5.49 | 21.178 | 8 |
| 13 | F 64 | −0.0149 −0.0038 −0.0128 | 4.17 | 13.982 | 8 |
| 14 | F 64 | −0.0149 −0.0037 0.0128 | 4.96 | 18.808 | 8 |
| 15 | F 64 | 0.0074 0.0186 −0.0000 | 4.35 | 14.849 | 8 |
| 16 | C 1 | 0.0149 0.0038 0.0128 | 11.95 | 52.463 | 8 |
| 17 | C 1 | 0.0149 0.0037 −0.0128 | 12.11 | 53.579 | 8 |
| 18 | C 1 | −0.0074 −0.0186 0.0000 | 12.08 | 53.757 | 8 |
| 19 | F 19 | 0.0149 0.0038 0.0128 | 7.62 | 32.285 | 8 |
| 20 | F 19 | 0.0149 0.0037 −0.0128 | 4.82 | 17.768 | 8 |
| 21 | F 19 | −0.0074 −0.0186 0.0000 | 7.24 | 28.516 | 8 |
| 22 | F 28 | 0.0149 0.0038 0.0128 | 5.55 | 20.085 | 8 |
| 23 | F 28 | 0.0149 0.0037 −0.0128 | 3.77 | 11.499 | 8 |
| 24 | F 28 | −0.0074 −0.0186 0.0000 | 3.39 | 10.166 | 8 |
| 25 | F 55 | 0.0149 0.0038 0.0128 | 3.30 | 9.723 | 8 |
| 26 | F 55 | 0.0149 0.0037 −0.0128 | 6.88 | 28.814 | 8 |
| 27 | F 55 | −0.0074 −0.0186 0.0000 | 5.54 | 20.084 | 8 |
| 28 | F 64 | 0.0149 0.0038 0.0128 | 4.25 | 14.246 | 8 |
| 29 | F 64 | 0.0149 0.0037 −0.0128 | 5.20 | 18.101 | 8 |
| 30 | F 64 | −0.0074 −0.0186 0.0000 | 4.30 | 14.515 | 8 |

## The run that the report quotes

```
DAV:   2    -0.561748259586E+03    0.10541E+00   -0.86119E-01  1112   0.404E+00    0.146E+00
DAV:   3    -0.561750835478E+03   -0.25759E-02   -0.14497E-01  1200   0.124E+00    0.619E-01
DAV:   4    -0.561749893192E+03    0.94229E-03   -0.12301E-02  1144   0.596E-01    0.288E-01
DAV:   5    -0.561750688055E+03   -0.79486E-03   -0.16275E-03  1160   0.160E-01    0.610E-02
DAV:   6    -0.561750680480E+03    0.75749E-05   -0.27179E-04  1200   0.790E-02    0.156E-02
DAV:   7    -0.561750697613E+03   -0.17133E-04   -0.43843E-05  1128   0.222E-02    0.939E-03
DAV:   8    -0.561750696482E+03    0.11302E-05   -0.20460E-06   624   0.990E-03
   1 F= -.56175070E+03 E0= -.56175070E+03  d E =-.449718E-31
```

```
  FREE ENERGIE OF THE ION-ELECTRON SYSTEM (eV)
  ---------------------------------------------------
  free  energy   TOTEN  =      -561.75069648 eV

  energy  without entropy=     -561.75069648  energy(sigma->0) =     -561.75069648
 POSITION                                       TOTAL-FORCE (eV/Angst)
 -----------------------------------------------------------------------------------
     -5.12595      6.42935      1.78173         0.413001      0.992279      0.011971
     -5.11857      2.32377      1.78169         0.003601     -0.029560     -0.002686
     -1.02665      8.51003      1.76204        -0.015740     -0.009040     -0.001955
     -1.02665      4.38586      1.76204         0.007090      0.001772     -0.000669
     -9.19583     -1.80040     -5.22719        -0.002188      0.000712     -0.000854
     -5.10391      4.38586     -5.24684         0.000451     -0.002287      0.000060
    -13.30242     -1.80040      1.82099         0.002751      0.002424     -0.001464
     -9.21050      4.38586      1.80134        -0.021620     -0.005961      0.005170
     -9.21050      0.26169      1.80134         0.001103     -0.031067      0.002270
     -3.06528      1.80040     -1.74240         0.005524     -0.006042     -0.009641
      1.02665      7.98666     -1.76204         0.000167      0.018875      0.013301
     -7.17187      1.80040      5.30578        -0.000550     -0.003741      0.001230
     -3.07994      7.98666      5.28613        -0.007195      0.000453     -0.011853
    -11.24913      1.80040     -1.70310         0.003441     -0.004120      0.005530
    -11.24913     -2.32377     -1.70310         0.014240      0.009440      0.001010
     -7.15720      3.86248     -1.72275        -0.008355     -0.005962     -0.010226
     -7.15720     -0.26169     -1.72275        -0.001423     -0.009708      0.011358
     -3.06528      5.92457     -1.74240        -0.005056      0.013426      0.000792
    -10.24702     -0.50280      1.49018         0.008611      0.008636      0.001547
     -6.15509      5.68345      1.47053        -0.292879     -0.318194     -0.073440
     -6.15509      1.55928      1.47053         0.011580      0.008618      0.001517
     -2.06317      7.74554      1.45088         0.012885      0.005374      0.002705
     -2.06317      3.62137      1.45088         0.003795      0.001126      0.000801
     -2.06317     -0.50280      1.45088         0.007432      0.002183      0.000257
     -6.14043      3.62137     -5.55800         0.006593      0.000636      0.000201
     -6.14043     -0.50280     -5.55800         0.005221      0.000787      0.000666
    -10.24702      3.62137      1.49018         0.012739      0.005235      0.001166
    -12.26590     -2.56489      2.13215        -0.006374     -0.000132      0.000139
     -8.17398      3.62136      2.11250         0.000043      0.000751     -0.000857
     -8.17398     -0.50281      2.11250        -0.011212      0.011209     -0.001438
     -4.08205      5.68345      2.09286         0.003629     -0.188238      0.020712
     -4.08205      1.55928      2.09286        -0.011276      0.007086     -0.001852
      0.00987      7.74554      2.07321        -0.001323      0.000543      0.000478
     -8.15931      1.55928     -4.91603        -0.008779      0.001339      0.000178
     -4.06739      7.74553     -4.93567        -0.007684      0.001371     -0.000477
     -4.06739      3.62136     -4.93567        -0.007371      0.003040     -0.000585
     -6.13535      6.68906      5.61694        -0.010385     -0.007037     -0.001796
     -6.13535      2.56489      5.61694        -0.006192      0.000531     -0.000535
    -10.21261      6.68906     -1.39194        -0.004275     -0.000870      0.001825
    -10.21261      2.56489     -1.39194        -0.007355     -0.002013     -0.001799
    -10.21261     -1.55928     -1.39194        -0.012205     -0.004080     -0.003605
     -6.12068      4.62697     -1.41159        -0.003914      0.000908      0.004059
     -6.12068      0.50280     -1.41159        -0.005055      0.002076     -0.001132
     -2.02876      6.68906     -1.43123        -0.006312     -0.002866     -0.001236
     -2.02876      2.56489     -1.43123        -0.006801     -0.000389      0.000958
     -8.20839     -1.55928      4.99462         0.011779     -0.003133      0.003495
     -4.11646      4.62698      4.97497         0.004961      0.000745     -0.002162
    -12.28565     -1.55928     -2.01426         0.003585     -0.002056      0.000815
     -8.19372      4.62698     -2.03391         0.008836     -0.001360      0.002589
     -8.19372      0.50281     -2.03391         0.006580      0.001670     -0.002041
     -4.10180      6.68906     -2.05356         0.010748     -0.006077     -0.000904
     -4.10180      2.56489     -2.05356         0.003797      0.001517      0.001892
     -0.00987      8.75115     -2.07321         0.008072     -0.004483     -0.000935
     -8.20839      2.56489      4.99462         0.006521     -0.001292      0.000084
     -3.37425      1.03395     -0.70547         0.005421      0.002336     -0.002967
      0.71767      7.22020     -0.72512         0.007120      0.001264     -0.007731
     -7.48084      1.03395      6.34270         0.006562      0.004485     -0.005719
    -11.55810      5.15812     -0.66618         0.007014      0.000925     -0.002108
    -11.55810      1.03395     -0.66618         0.006693      0.004708     -0.007956
     -7.46618      7.22020     -0.68583         0.002831     -0.001119     -0.003336
     -7.46618      3.09603     -0.68583         0.007264      0.002433     -0.001672
     -7.46618     -1.02814     -0.68583         0.008046      0.006103     -0.010403
     -3.37425      5.15812     -0.70547         0.007642     -0.002755     -0.005017
     -2.75630      1.03395     -2.77932        -0.008701      0.005232      0.009883
     -6.86289      5.15812      4.26886        -0.006023     -0.005266     -0.003435
     -6.86289      1.03395      4.26886        -0.006659      0.004235      0.006397
     -2.77097      7.22020      4.24921        -0.005513      0.003043      0.009745
    -10.94015      1.03395     -2.74002        -0.007361      0.003065      0.002318
     -6.84823      7.22020     -2.75967        -0.008496      0.001626      0.004338
     -6.84823      3.09603     -2.75967        -0.007191      0.005667      0.009535
     -6.84823     -1.02814     -2.75967        -0.006248      0.003405      0.002158
     -2.75630      5.15812     -2.77932        -0.006013      0.000509      0.003976
     -4.80960      7.21439      0.74477        -0.108282     -0.257241      0.157280
     -4.80960      3.09022      0.74477        -0.006750      0.006446      0.001954
     -4.80960     -1.03395      0.74477        -0.004296     -0.000115      0.004106
     -0.71767      5.15231      0.72512        -0.007770     -0.004114      0.006726
     -0.71767      1.02814      0.72512        -0.006635     -0.002699      0.005775
     -4.79494      5.15231     -6.28376        -0.006252     -0.002960      0.004699
    -12.99345     -1.03395      0.78407        -0.007294     -0.003765      0.005221
     -8.90152      5.15231      0.76442        -0.001282      0.000399      0.003443
     -8.90152      1.02814      0.76442        -0.005822      0.004561      0.001766
     -5.42755      7.21439      2.81862        -0.015239     -0.228959     -0.118130
     -5.42755      3.09022      2.81862         0.005287      0.005629     -0.002702
     -5.42755     -1.03395      2.81862         0.009079     -0.001328     -0.003366
     -1.33562      5.15231      2.79897         0.004865     -0.002674     -0.003614
     -9.50481     -1.03395     -4.19027         0.007129     -0.002521     -0.006261
     -5.41288      5.15231     -4.20991         0.006688     -0.002534     -0.005705
     -5.41288      1.02814     -4.20991         0.007318     -0.003618     -0.005144
     -9.51947      5.15231      2.83826         0.009993     -0.003316     -0.007918
     -9.51947      1.02814      2.83826         0.005615      0.003861     -0.000771
 -----------------------------------------------------------------------------------
    total drift:                                0.001239      0.001868     -0.001722
```

## Frequencies at the wave vectors that the supercell holds, in THz

(0.333, −0.000, 0.333): 1.20 1.61 1.71 1.77 2.05 2.18 2.26 2.43 2.53 2.65 2.71 2.93 12.85 12.88 12.94 12.96 18.58 18.62 18.63 18.65 18.66 18.69 26.93 26.94 35.47 35.77 35.97 36.23 37.71 38.40

(0.444, −0.333, −0.222): 1.33 1.51 1.77 1.90 2.13 2.18 2.21 2.38 2.52 2.73 2.76 3.05 12.77 12.86 12.92 12.96 18.59 18.62 18.62 18.65 18.67 18.69 26.92 26.94 35.14 35.96 36.33 36.68 36.86 38.60

(0.111, −0.333, 0.444): 1.35 1.38 1.63 1.79 2.05 2.16 2.31 2.40 2.46 2.60 2.69 3.01 12.87 12.93 13.06 13.11 18.57 18.59 18.60 18.63 18.64 18.65 26.93 26.94 35.24 35.77 35.87 35.99 38.36 38.61

(−0.222, −0.333, 0.111): 1.48 1.68 1.81 1.96 2.23 2.25 2.36 2.46 2.56 2.66 2.77 2.85 12.89 12.91 12.99 13.01 18.57 18.58 18.60 18.61 18.64 18.65 26.92 26.93 35.98 36.05 36.20 36.45 37.58 38.08

Further known sources of error: the phonons' missing dipole–dipole term.
